# A search for hops corrected by DFT for F1-1: SrLi2ThO4

Its self-consistent runs
| Program | Functional | Cutoff (eV) | Cell | Å³/atom | k-points | Energy (eV) | Pressure (GPa) | Largest force (eV/Å) |
| --- | --- | --- | --- | --- | --- | --- | --- | --- |
| VASP | r2scan+rvv10 | 600 | Li16Sr8Th8O33 | 12.662 | 1 | −1191.87845 | 1.731 | 1.4101 |
| VASP | r2scan+rvv10 | 600 | Li16Sr8Th8O33 | 12.662 | 1 | −1192.40992 | 1.192 | 1.0829 |
| VASP | r2scan+rvv10 | 600 | Li16Sr8Th8O33 | 12.662 | 1 | −1192.92450 | 0.861 | 1.6079 |
| VASP | r2scan+rvv10 | 600 | Li16Sr8Th8O33 | 12.662 | 1 | −1193.39778 | 0.727 | 2.1579 |
| VASP | r2scan+rvv10 | 600 | Li16Sr8Th8O33 | 12.662 | 1 | −1193.49209 | 0.931 | 1.7768 |
| VASP | r2scan+rvv10 | 600 | Li16Sr8Th8O33 | 12.662 | 1 | −1193.81766 | 0.768 | 1.9566 |
| VASP | r2scan+rvv10 | 600 | Li16Sr8Th8O33 | 12.662 | 1 | −1193.96779 | 0.694 | 2.2352 |
| VASP | r2scan+rvv10 | 600 | Li16Sr8Th8O33 | 12.662 | 1 | −1194.22713 | 0.819 | 0.9496 |
| VASP | r2scan+rvv10 | 600 | Li16Sr8Th8O33 | 12.662 | 1 | −1194.32083 | 0.940 | 0.8404 |
| VASP | r2scan+rvv10 | 600 | Li16Sr8Th8O33 | 12.662 | 1 | −1194.34368 | 0.841 | 0.4451 |
| VASP | r2scan+rvv10 | 600 | Li16Sr8Th8O33 | 12.662 | 1 | −1191.01172 | 2.313 | 2.1814 |
| VASP | r2scan+rvv10 | 600 | Li16Sr8Th8O33 | 12.662 | 1 | −1191.41696 | 1.896 | 1.7294 |
| VASP | r2scan+rvv10 | 600 | Li16Sr8Th8O33 | 12.662 | 1 | −1191.96626 | 1.404 | 1.7235 |
| VASP | r2scan+rvv10 | 600 | Li16Sr8Th8O33 | 12.662 | 1 | −1192.37029 | 1.035 | 2.1240 |
| VASP | r2scan+rvv10 | 600 | Li16Sr8Th8O33 | 12.662 | 1 | −1192.60579 | 0.799 | 2.2749 |
| VASP | r2scan+rvv10 | 600 | Li16Sr8Th8O33 | 12.662 | 1 | −1192.57438 | 0.822 | 2.2322 |
| VASP | r2scan+rvv10 | 600 | Li16Sr8Th8O33 | 12.662 | 1 | −1192.33478 | 0.936 | 1.6677 |
| VASP | r2scan+rvv10 | 600 | Li16Sr8Th8O33 | 12.662 | 1 | −1192.11122 | 1.079 | 0.9835 |
| VASP | r2scan+rvv10 | 600 | Li16Sr8Th8O33 | 12.662 | 1 | −1191.97247 | 1.176 | 1.0117 |
| VASP | r2scan+rvv10 | 600 | Li16Sr8Th8O33 | 12.662 | 1 | −1191.80407 | 1.317 | 0.8725 |
| VASP | r2scan+rvv10 | 600 | Li16Sr8Th8O33 | 12.662 | 1 | −1192.24887 | 1.033 | 0.9326 |
